# More states and competing phases in DFT: K2TlAgHg2Sb6O18

DFT here is VASP in r²SCAN+rVV10.

S2, as DFT relaxed it:
P1; a 7.339, b 10.444, c 12.713, α 114.3, β 106.3, γ 90.0
K 0.524 0.632 0.781
K 0.024 0.164 0.780
K 0.327 0.464 0.927
K 0.828 0.479 0.927
Tl 0.308 0.757 0.586
Tl 0.807 0.844 0.585
Ag 0.848 0.976 0.421
Ag 0.348 0.462 0.421
Hg 0.154 0.291 0.166
Hg 0.903 0.119 0.280
Hg 0.403 0.178 0.280
Hg 0.654 0.892 0.166
Sb 0.170 0.803 0.087
Sb 0.345 0.968 0.421
Sb 0.017 0.636 0.257
Sb 0.517 0.638 0.257
Sb 0.845 0.470 0.421
Sb 0.011 0.636 0.755
Sb 0.678 0.303 0.588
Sb 0.178 0.302 0.588
Sb 0.511 0.135 0.755
Sb 0.670 0.300 0.087
Sb 0.340 0.972 0.921
Sb 0.840 0.965 0.921
O 0.269 0.568 0.257
O 0.252 0.954 0.255
O 0.528 0.830 0.384
O 0.008 0.691 0.126
O 0.408 0.709 0.128
O 0.138 0.824 0.394
O 0.769 0.706 0.258
O 0.752 0.317 0.255
O 0.509 0.452 0.126
O 0.029 0.570 0.384
O 0.638 0.587 0.394
O 0.907 0.436 0.128
O 0.925 0.226 0.585
O 0.944 0.620 0.587
O 0.185 0.490 0.717
O 0.669 0.366 0.460
O 0.050 0.348 0.447
O 0.800 0.491 0.719
O 0.425 0.375 0.585
O 0.443 0.984 0.587
O 0.169 0.110 0.460
O 0.685 0.244 0.717
O 0.300 0.244 0.719
O 0.550 0.116 0.447
O 0.590 0.901 0.924
O 0.593 0.290 0.922
O 0.848 0.156 0.054
O 0.329 0.023 0.784
O 0.725 0.031 0.793
O 0.453 0.163 0.048
O 0.090 0.040 0.924
O 0.093 0.648 0.922
O 0.829 0.778 0.784
O 0.348 0.915 0.054
O 0.952 0.901 0.048
O 0.225 0.779 0.793
K has 6 O at 2.56–2.73 Å; Tl has 6 O at 2.56–3.05 Å; Ag has 6 O at 2.52–2.67 Å; Hg has 3 O at 2.37–2.67 Å; Sb has 6 O at 1.95–2.05 Å.

The relaxation of S2 on the coarser k-mesh, printed by the script:
step   energy/eV  volume/Å³  force/(eV/Å)  pressure/GPa  cycles
   1  -968.88999    831.489        0.1909          3.19      11
   2  -969.07093    844.536         0.073         0.192      15
   3  -969.05779    847.384        0.1976        -0.267      39
   4  -969.07347    846.224        0.2331        -0.126      27
   5   -969.0188    848.859        0.1969        -0.429      19
   6   -969.0583    846.719        0.0757        -0.077      14
   7  -969.07135    845.719        0.0756        -0.059      41
   8  -969.07282     845.15         0.051         0.035      16
   9  -969.06929    845.354        0.0877         0.014      14
  10  -969.07583    845.437        0.0229         0.076      17

VASP's OSZICAR for S2, on the final 4×3×2 k-mesh:
       N       E                     dE             d eps       ncg     rms          rms(c)
DAV:   1    -0.969006479414E+03   -0.96901E+03   -0.12429E+01 17505   0.277E+01    0.468E+00
DAV:   2    -0.969043316326E+03   -0.36837E-01   -0.17639E+00 19800   0.113E+01    0.300E+00
DAV:   3    -0.969051549226E+03   -0.82329E-02   -0.29917E-01 20160   0.512E+00    0.144E+00
DAV:   4    -0.969060186220E+03   -0.86370E-02   -0.95335E-02 20010   0.250E+00    0.656E-01
DAV:   5    -0.969061403923E+03   -0.12177E-02   -0.17317E-02 20160   0.106E+00    0.323E-01
DAV:   6    -0.969061513647E+03   -0.10972E-03   -0.55433E-03 19560   0.577E-01    0.124E-01
DAV:   7    -0.969061567420E+03   -0.53773E-04   -0.15652E-03 19200   0.319E-01    0.466E-02
DAV:   8    -0.969061599887E+03   -0.32467E-04   -0.45142E-04 16155   0.140E-01    0.295E-02
DAV:   9    -0.969061606757E+03   -0.68701E-05   -0.14223E-04 11325   0.892E-02
   1 F= -.96906161E+03 E0= -.96906161E+03  d E =-.118977E-19

S7, as DFT relaxed it:
Cm; a 12.726, b 22.087, c 7.369, α 90.0, β 125.3, γ 90.0
K 4b 0.357 0.263 0.857
K 4b 0.145 0.337 0.849
Tl 4b 0.067 0.341 0.218
Ag 4b 0.864 0.431 0.865
Hg 2a 0.681 0.500 0.880
Hg 2a 0.663 0.500 0.497
Hg 4b 0.471 0.442 0.980
Sb 4b 0.373 0.083 0.387
Sb 2a 0.127 0.500 0.395
Sb 2a 0.126 0.500 0.888
Sb 4b 0.370 0.417 0.384
Sb 4b 0.373 0.250 0.382
Sb 4b 0.623 0.333 0.388
Sb 4b 0.624 0.333 0.881
O 2a 0.194 0.500 0.708
O 2a 0.794 0.500 0.308
O 4b 0.995 0.435 0.708
O 4b 0.494 0.063 0.312
O 2a 0.055 0.500 0.070
O 2a 0.439 0.500 0.463
O 4b 0.750 0.065 0.066
O 4b 0.243 0.431 0.454
O 4b 0.699 0.333 0.709
O 4b 0.304 0.333 0.310
O 4b 0.499 0.267 0.704
O 4b 0.502 0.400 0.324
O 4b 0.499 0.398 0.704
O 4b 0.496 0.269 0.308
O 4b 0.549 0.340 0.061
O 4b 0.943 0.334 0.443
O 4b 0.747 0.399 0.064
O 4b 0.743 0.267 0.442
O 4b 0.746 0.268 0.063
O 4b 0.749 0.398 0.456
K has 6 O at 2.57–2.77 Å; Tl has 6 O at 2.57–3.02 Å; Ag has 6 O at 2.50–2.76 Å; Hg has 3 or 6 O at 2.39–2.94 Å; Sb has 6 O at 1.95–2.03 Å.

The relaxation of S7 on the coarser k-mesh, printed by the script:
step   energy/eV  volume/Å³  force/(eV/Å)  pressure/GPa  cycles
   1  -968.86512    830.245          0.21          3.26      12
   2   -969.0503    844.281         0.063         0.151      26
   3  -969.04808    844.939        0.1472        -0.087      26
   4   -969.0126    845.636         0.377        -0.279      46
   5  -969.04763    845.253        0.0716        -0.023      26
   6  -969.05018    844.281        0.0344         0.197      10
   7  -969.05251    845.196        0.0172         0.052      25

VASP's OSZICAR for S7, on the final 4×3×2 k-mesh:
       N       E                     dE             d eps       ncg     rms          rms(c)
DAV:   1    -0.975310342017E+03   -0.97531E+03   -0.52157E+01 16770   0.951E+01    0.174E+01
DAV:   2    -0.968774699582E+03    0.65356E+01   -0.17169E+01 17295   0.675E+01    0.484E+00
DAV:   3    -0.969020666341E+03   -0.24597E+00   -0.82564E+00 18615   0.187E+01    0.271E+00
DAV:   4    -0.969027591659E+03   -0.69253E-02   -0.12385E+00 17685   0.108E+01    0.136E+00
DAV:   5    -0.969042644980E+03   -0.15053E-01   -0.17520E-01 18540   0.334E+00    0.109E+00
DAV:   6    -0.969044551652E+03   -0.19067E-02   -0.38367E-02 18450   0.193E+00    0.703E-01
DAV:   7    -0.969042459487E+03    0.20922E-02   -0.11153E-02 18720   0.122E+00    0.293E-01
DAV:   8    -0.969041793906E+03    0.66558E-03   -0.72584E-03 18720   0.770E-01    0.179E-01
DAV:   9    -0.969041911270E+03   -0.11736E-03   -0.11684E-03 18390   0.254E-01    0.189E-01
DAV:  10    -0.969041931900E+03   -0.20630E-04   -0.17999E-04 12180   0.980E-02    0.198E-01
DAV:  11    -0.969041992287E+03   -0.60387E-04   -0.11087E-03 15990   0.371E-01    0.136E-01
DAV:  12    -0.969042213432E+03   -0.22115E-03   -0.57787E-04 16005   0.264E-01    0.282E-01
DAV:  13    -0.969042112465E+03    0.10097E-03   -0.17226E-04 12390   0.138E-01    0.238E-01
DAV:  14    -0.969041956459E+03    0.15601E-03   -0.25486E-04 11985   0.207E-01    0.988E-02
DAV:  15    -0.969041938851E+03    0.17608E-04   -0.20046E-04 12675   0.122E-01    0.424E-02
DAV:  16    -0.969041959099E+03   -0.20248E-04   -0.44780E-05  9450   0.107E-01    0.821E-02
DAV:  17    -0.969041962991E+03   -0.38921E-05   -0.13052E-05  7200   0.386E-02
   1 F= -.96904196E+03 E0= -.96904196E+03  d E =-.777194-110

S39, as DFT relaxed it:
P1; a 7.357, b 10.421, c 12.714, α 114.1, β 106.5, γ 90.2
K 0.669 0.663 0.004
K 0.631 0.983 0.667
K 0.415 0.791 0.849
K 0.762 0.128 0.523
Tl 0.174 0.904 0.652
Tl 0.624 0.078 0.235
Ag 0.260 0.621 0.495
Ag 0.404 0.313 0.339
Hg 0.134 0.606 0.029
Hg 0.900 0.375 0.916
Hg 0.131 0.455 0.227
Hg 0.029 0.348 0.361
Sb 0.746 0.127 0.996
Sb 0.402 0.295 0.830
Sb 0.580 0.457 0.162
Sb 0.244 0.125 0.994
Sb 0.073 0.462 0.667
Sb 0.740 0.626 0.495
Sb 0.908 0.792 0.828
Sb 0.574 0.461 0.663
Sb 0.411 0.794 0.330
Sb 0.078 0.960 0.161
Sb 0.244 0.127 0.495
Sb 0.907 0.793 0.327
O 0.238 0.172 0.858
O 0.997 0.198 0.996
O 0.979 0.807 0.996
O 0.757 0.317 0.125
O 0.691 0.653 0.790
O 0.282 0.836 0.186
O 0.788 0.604 0.196
O 0.185 0.390 0.787
O 0.479 0.446 0.997
O 0.397 0.597 0.206
O 0.500 0.060 0.004
O 0.580 0.408 0.797
O 0.561 0.522 0.532
O 0.322 0.532 0.661
O 0.336 0.142 0.662
O 0.086 0.650 0.799
O 0.036 0.981 0.465
O 0.638 0.201 0.870
O 0.124 0.934 0.868
O 0.527 0.736 0.463
O 0.839 0.781 0.661
O 0.731 0.938 0.864
O 0.822 0.392 0.664
O 0.916 0.729 0.455
O 0.898 0.863 0.204
O 0.659 0.865 0.329
O 0.661 0.467 0.329
O 0.419 0.984 0.456
O 0.363 0.315 0.127
O 0.955 0.522 0.535
O 0.456 0.271 0.529
O 0.869 0.071 0.128
O 0.168 0.111 0.328
O 0.063 0.273 0.523
O 0.158 0.722 0.327
O 0.256 0.065 0.125
K has 6 O at 2.55–2.78 Å; Tl has 5 or 6 O at 2.53–3.00 Å; Ag has 6 O at 2.45–2.80 Å; Hg has 3 or 6 O at 2.39–2.98 Å (uncounted ones from 2.97); Sb has 6 O at 1.95–2.05 Å.

The relaxation of S39 on the coarser k-mesh, printed by the script:
step   energy/eV  volume/Å³  force/(eV/Å)  pressure/GPa  cycles
   1  -968.80108    829.636        0.1947         3.244      14
   2  -968.98517    843.709          0.04         0.196      15
   3  -968.98388    845.189        0.0651        -0.217      31
   4  -968.98635    844.915         0.065          0.02      20
   5  -968.97929    846.162        0.2057        -0.181      16
   6  -968.98669    845.281        0.0446        -0.089      20
   7  -968.98602    845.213        0.0428        -0.083      23
   8   -968.9869     844.86        0.0405        -0.035      19
   9  -968.98593    844.109        0.0497         0.159      17
  10  -968.98744    844.717        0.0876        -0.027      21
  11  -968.98392    844.234        0.0667         0.152      17
  12  -968.98718    844.647        0.0494         0.105      16
  13  -968.98541    844.404        0.0796         0.052      17
  14  -968.98717    844.764         0.055        -0.006      18
  15  -968.98701    844.859        0.0252         0.107      18

VASP's OSZICAR for S39, on the final 4×3×2 k-mesh:
       N       E                     dE             d eps       ncg     rms          rms(c)
DAV:   1    -0.977228457694E+03   -0.97723E+03   -0.67440E+01 18540   0.104E+02    0.197E+01
DAV:   2    -0.968648079404E+03    0.85804E+01   -0.22864E+01 18795   0.779E+01    0.567E+00
DAV:   3    -0.968968094132E+03   -0.32001E+00   -0.10635E+01 20145   0.210E+01    0.307E+00
DAV:   4    -0.968979105883E+03   -0.11012E-01   -0.15766E+00 18975   0.123E+01    0.140E+00
DAV:   5    -0.968995210103E+03   -0.16104E-01   -0.20926E-01 20160   0.379E+00    0.116E+00
DAV:   6    -0.968999188044E+03   -0.39779E-02   -0.47311E-02 20160   0.228E+00    0.724E-01
DAV:   7    -0.968997416310E+03    0.17717E-02   -0.14242E-02 20145   0.141E+00    0.330E-01
DAV:   8    -0.968996740405E+03    0.67591E-03   -0.75267E-03 20145   0.743E-01    0.180E-01
DAV:   9    -0.968996824758E+03   -0.84353E-04   -0.15330E-03 20085   0.297E-01    0.149E-01
DAV:  10    -0.968996848108E+03   -0.23350E-04   -0.64085E-04 17190   0.213E-01    0.370E-02
DAV:  11    -0.968996883511E+03   -0.35404E-04   -0.24936E-04 16215   0.118E-01    0.347E-02
DAV:  12    -0.968996876506E+03    0.70058E-05   -0.29235E-05  8940   0.700E-02
   1 F= -.96899688E+03 E0= -.96899688E+03  d E =-.342163E-38

S1106, as DFT relaxed it:
P-1; a 9.221, b 9.253, c 13.344, α 102.1, β 92.4, γ 119.6
K 2i 0.166 0.154 0.469
K 2i 0.814 0.484 0.470
Tl 2i 0.981 0.830 0.038
Ag 2i 0.515 0.172 0.556
Hg 2i 0.274 0.695 0.922
Hg 2i 0.598 0.352 0.923
Sb 2i 0.434 0.403 0.268
Sb 2i 0.232 0.928 0.729
Sb 2i 0.436 0.074 0.270
Sb 2i 0.897 0.594 0.734
Sb 2i 0.768 0.738 0.265
Sb 2i 0.104 0.741 0.274
O 2i 0.493 0.241 0.184
O 2i 0.279 0.094 0.642
O 2i 0.539 0.955 0.186
O 2i 0.206 0.909 0.188
O 2i 0.337 0.428 0.651
O 2i 0.010 0.156 0.642
O 2i 0.841 0.423 0.817
O 2i 0.661 0.180 0.360
O 2i 0.330 0.916 0.364
O 2i 0.134 0.756 0.818
O 2i 0.794 0.711 0.819
O 2i 0.394 0.247 0.359
O 2i 0.822 0.908 0.182
O 2i 0.879 0.630 0.179
O 2i 0.534 0.576 0.179
O 2i 0.948 0.429 0.643
O 2i 0.001 0.759 0.648
O 2i 0.668 0.477 0.644
K has 6 O at 2.50–2.84 Å; Tl has 4 O at 2.53–3.02 Å; Ag has 3 O at 2.28–2.42 Å; Hg has 3 O at 2.20–2.61 Å; Sb has 6 O at 1.98–2.05 Å.

The relaxation of S1106 on the coarser k-mesh, printed by the script:
step   energy/eV  volume/Å³  force/(eV/Å)  pressure/GPa  cycles
   1  -967.10843    952.784        0.3802         2.462      11
   2  -967.10473    942.183        0.3901         2.937      17
   3  -967.28212    954.208        0.1665         0.817      14
   4  -967.30579    956.733        0.0855        -0.137      14
   5  -967.31061    953.521          0.15        -0.211      20
   6  -967.31264    953.768        0.0374         0.043      15

VASP's OSZICAR for S1106, on the final 3×3×2 k-mesh:
       N       E                     dE             d eps       ncg     rms          rms(c)
DAV:   1    -0.969620413753E+03   -0.96962E+03   -0.26293E+01 13800   0.617E+01    0.106E+01
DAV:   2    -0.967195054690E+03    0.24254E+01   -0.74080E+00 13800   0.417E+01    0.315E+00
DAV:   3    -0.967283436790E+03   -0.88382E-01   -0.32208E+00 14070   0.123E+01    0.180E+00
DAV:   4    -0.967289109606E+03   -0.56728E-02   -0.47196E-01 14250   0.677E+00    0.124E+00
DAV:   5    -0.967292304939E+03   -0.31953E-02   -0.65304E-02 14400   0.207E+00    0.969E-01
DAV:   6    -0.967290726000E+03    0.15789E-02   -0.20190E-02 13380   0.144E+00    0.320E-01
DAV:   7    -0.967290676124E+03    0.49876E-04   -0.12086E-02 14295   0.859E-01    0.236E-01
DAV:   8    -0.967290972602E+03   -0.29648E-03   -0.28887E-03 14175   0.373E-01    0.283E-01
DAV:   9    -0.967291017077E+03   -0.44474E-04   -0.65078E-04 11040   0.254E-01    0.295E-01
DAV:  10    -0.967291119807E+03   -0.10273E-03   -0.42467E-04 10410   0.324E-01    0.261E-01
DAV:  11    -0.967291074159E+03    0.45648E-04   -0.47081E-04 11805   0.248E-01    0.213E-01
DAV:  12    -0.967291037060E+03    0.37099E-04   -0.10882E-04  7965   0.157E-01    0.186E-01
DAV:  13    -0.967291025778E+03    0.11282E-04   -0.38908E-05  6390   0.736E-02
   1 F= -.96729103E+03 E0= -.96729103E+03  d E =-.369899E-13

HgSbO3, as DFT relaxed it:
P-31m; a 5.289, b 5.289, c 7.510, α 90.0, β 90.0, γ 120.0
Hg 2e 0.000 0.000 0.830
Sb 2d 0.333 0.667 0.500
O 6k 0.373 0.000 0.646
Hg has 3 O at 2.41 Å; Sb has 6 O at 2.00 Å.

The relaxation of HgSbO3 on the coarser k-mesh, printed by the script:
step   energy/eV  volume/Å³  force/(eV/Å)  pressure/GPa  cycles
   1  -194.56881    184.087        0.1447        -1.063       8
   2  -194.57712    181.763        0.0291         0.045      13
   3  -194.57724    181.928         0.002         0.018      16

VASP's OSZICAR for HgSbO3, on the final 5×5×3 k-mesh:
       N       E                     dE             d eps       ncg     rms          rms(c)
DAV:   1    -0.194665624547E+03   -0.19467E+03   -0.45703E+00  3024   0.412E+01    0.362E+00
DAV:   2    -0.194571294423E+03    0.94330E-01   -0.38803E-01  3184   0.170E+01    0.205E+00
DAV:   3    -0.194577184539E+03   -0.58901E-02   -0.91013E-02  3168   0.271E+00    0.733E-01
DAV:   4    -0.194577090419E+03    0.94119E-04   -0.88935E-03  3160   0.210E+00    0.456E-01
DAV:   5    -0.194577374639E+03   -0.28422E-03   -0.17158E-03  3032   0.621E-01    0.128E-01
DAV:   6    -0.194577338476E+03    0.36163E-04   -0.25030E-04  3128   0.234E-01    0.630E-02
DAV:   7    -0.194577340094E+03   -0.16177E-05   -0.35066E-05  2520   0.841E-02    0.223E-02
DAV:   8    -0.194577342334E+03   -0.22397E-05   -0.16842E-06  1408   0.296E-02
   1 F= -.19457734E+03 E0= -.19457734E+03  d E =-.333510E-67

HgSb2O6, as DFT relaxed it:
P-31m; a 5.293, b 5.293, c 4.880, α 90.0, β 90.0, γ 120.0
Hg 1a 0.000 0.000 0.000
Sb 2d 0.667 0.333 0.500
O 6k 0.371 0.000 0.723
Hg has 6 O at 2.39 Å; Sb has 6 O at 1.99 Å.

The relaxation of HgSb2O6 on the coarser k-mesh, printed by the script:
step   energy/eV  volume/Å³  force/(eV/Å)  pressure/GPa  cycles
   1  -145.88297    120.397        0.0289          -1.8       8
   2  -145.89678    118.397        0.0067        -0.002      10

VASP's OSZICAR for HgSb2O6, on the final 5×5×5 k-mesh:
       N       E                     dE             d eps       ncg     rms          rms(c)
DAV:   1    -0.145943247102E+03   -0.14594E+03   -0.35237E+00  3936   0.314E+01    0.262E+00
DAV:   2    -0.145895896146E+03    0.47351E-01   -0.23319E-01  4768   0.117E+01    0.164E+00
DAV:   3    -0.145897623449E+03   -0.17273E-02   -0.26861E-02  4496   0.134E+00    0.809E-01
DAV:   4    -0.145897832609E+03   -0.20916E-03   -0.19128E-03  4864   0.105E+00    0.389E-01
DAV:   5    -0.145897987939E+03   -0.15533E-03   -0.78096E-04  4512   0.368E-01    0.447E-02
DAV:   6    -0.145897971992E+03    0.15947E-04   -0.24932E-05  3888   0.987E-02    0.358E-02
DAV:   7    -0.145897969265E+03    0.27272E-05   -0.23719E-06  2416   0.524E-02    0.380E-03
DAV:   8    -0.145897969664E+03   -0.39957E-06   -0.75147E-07  2128   0.367E-02
   1 F= -.14589797E+03 E0= -.14589797E+03  d E =-.101161E-22

SbO2, as DFT relaxed it:
C2/c; a 12.095, b 4.851, c 5.379, α 90.0, β 104.8, γ 90.0
Sb 4e 0.000 0.717 0.250
Sb 4d 0.250 0.250 0.500
O 8f 0.406 0.088 0.534
O 8f 0.308 0.558 0.330
Sb has 4 or 6 O at 1.97–2.21 Å.

The relaxation of SbO2 on the coarser k-mesh, printed by the script:
step   energy/eV  volume/Å³  force/(eV/Å)  pressure/GPa  cycles
   1  -166.11003    154.881         0.051        -1.484      11
   2    -166.117    151.796        0.0695         0.104      10
   3  -166.12008    151.996        0.0411         0.566      13
   4  -166.12313    152.565        0.0102          0.02      11

VASP's OSZICAR for SbO2, on the final 5×5×4 k-mesh:
       N       E                     dE             d eps       ncg     rms          rms(c)
DAV:   1    -0.166796881262E+03   -0.16680E+03   -0.56520E+00 14340   0.513E+01    0.557E+00
DAV:   2    -0.166108188188E+03    0.68869E+00   -0.16240E+00 13716   0.402E+01    0.106E+00
DAV:   3    -0.166123638257E+03   -0.15450E-01   -0.40140E-01 14476   0.650E+00    0.105E+00
DAV:   4    -0.166123340725E+03    0.29753E-03   -0.19841E-02 14372   0.236E+00    0.101E+00
DAV:   5    -0.166124503452E+03   -0.11627E-02   -0.36197E-03 14452   0.108E+00    0.236E-01
DAV:   6    -0.166123673443E+03    0.83001E-03   -0.29556E-03 13668   0.162E+00    0.106E-01
DAV:   7    -0.166123696542E+03   -0.23099E-04   -0.44401E-04 14052   0.245E-01    0.770E-02
DAV:   8    -0.166123702278E+03   -0.57354E-05   -0.13686E-05  7748   0.939E-02    0.534E-02
DAV:   9    -0.166123686105E+03    0.16173E-04   -0.21305E-05  8028   0.117E-01    0.261E-02
DAV:  10    -0.166123687283E+03   -0.11779E-05   -0.40101E-06  6156   0.580E-02
   1 F= -.16612369E+03 E0= -.16612369E+03  d E =-.495802E-30

TlSb5O13, as DFT relaxed it:
P21/m; a 5.569, b 16.978, c 5.572, α 90.0, β 107.3, γ 90.0
Tl 2e 0.371 0.250 0.630
Sb 4f 0.115 0.076 0.886
Sb 2d 0.500 0.000 0.500
Sb 4f 0.267 0.862 0.733
O 2e 0.690 0.250 0.309
O 4f 0.052 0.851 0.947
O 4f 0.516 0.112 0.483
O 4f 0.810 0.000 0.810
O 4f 0.432 0.131 0.976
O 4f 0.976 0.869 0.431
O 4f 0.727 0.010 0.275
Tl has 7 O at 2.68–2.87 Å; Sb has 6 O at 1.91–2.18 Å.

The relaxation of TlSb5O13 on the coarser k-mesh, printed by the script:
step   energy/eV  volume/Å³  force/(eV/Å)  pressure/GPa  cycles
   1  -564.95634    508.433        0.1015         -1.47      11
   2  -564.98274    503.096        0.0159         0.063      11

VASP's OSZICAR for TlSb5O13, on the final 5×5×2 k-mesh:
       N       E                     dE             d eps       ncg     rms          rms(c)
DAV:   1    -0.564964460358E+03   -0.56496E+03   -0.76624E+00 20824   0.296E+01    0.357E+00
DAV:   2    -0.564987012994E+03   -0.22553E-01   -0.81164E-01 21952   0.138E+01    0.177E+00
DAV:   3    -0.564993292396E+03   -0.62794E-02   -0.17305E-01 21976   0.591E+00    0.853E-01
DAV:   4    -0.564997434232E+03   -0.41418E-02   -0.34778E-02 21832   0.215E+00    0.688E-01
DAV:   5    -0.564998131479E+03   -0.69725E-03   -0.59690E-03 22048   0.740E-01    0.486E-01
DAV:   6    -0.564997843399E+03    0.28808E-03   -0.25427E-03 21288   0.754E-01    0.673E-02
DAV:   7    -0.564997814685E+03    0.28714E-04   -0.68985E-04 18304   0.361E-01    0.406E-02
DAV:   8    -0.564997848300E+03   -0.33615E-04   -0.24089E-04 19456   0.145E-01    0.188E-02
DAV:   9    -0.564997857081E+03   -0.87814E-05   -0.38236E-05 10904   0.799E-02
   1 F= -.56499786E+03 E0= -.56499786E+03  d E =-.322856E-34

KTlAgHgSb4O12, as DFT relaxed it:
C2; a 10.439, b 10.373, c 10.379, α 90.0, β 90.3, γ 90.0
K 4c 0.606 0.638 0.110
Tl 4c 0.327 0.920 0.198
Ag 4c 0.884 0.871 0.620
Hg 4c 0.593 0.185 0.587
Sb 4c 0.876 0.861 0.124
Sb 4c 0.626 0.610 0.626
Sb 4c 0.874 0.610 0.877
Sb 4c 0.375 0.864 0.622
O 2a 0.500 0.035 0.000
O 2a 0.000 0.932 0.000
O 4c 0.494 0.743 0.305
O 4c 0.804 0.739 0.998
O 4c 0.751 0.681 0.749
O 4c 0.243 0.788 0.742
O 4c 0.752 0.986 0.451
O 4c 0.752 0.987 0.055
O 4c 0.442 0.985 0.751
O 4c 0.551 0.486 0.749
O 2b 0.500 0.542 0.500
O 2b 0.500 0.936 0.500
O 4c 0.501 0.233 0.806
O 4c 0.305 0.736 0.500
K has 6 O at 2.59–2.76 Å; Tl has 5 O at 2.55–2.99 Å (uncounted ones from 3.09); Ag has 6 O at 2.48–2.76 Å; Hg has 4 O at 2.46–2.91 Å; Sb has 6 O at 1.96–2.02 Å.

The relaxation of KTlAgHgSb4O12 on the coarser k-mesh, printed by the script:
step   energy/eV  volume/Å³  force/(eV/Å)  pressure/GPa  cycles
   1  -654.34438    552.175        0.1901         3.326      17
   2  -654.46751    561.703        0.0492          0.09      14
   3  -654.46759    562.065        0.0502        -0.083      14
   4  -654.46995    561.912        0.0158         0.033      17

VASP's OSZICAR for KTlAgHgSb4O12, on the final 3×3×3 k-mesh:
       N       E                     dE             d eps       ncg     rms          rms(c)
DAV:   1    -0.655181158201E+03   -0.65518E+03   -0.20127E+01 12088   0.535E+01    0.652E+00
DAV:   2    -0.654469902730E+03    0.71126E+00   -0.27452E+00 12504   0.268E+01    0.295E+00
DAV:   3    -0.654483311969E+03   -0.13409E-01   -0.89114E-01 13312   0.777E+00    0.227E+00
DAV:   4    -0.654495037584E+03   -0.11726E-01   -0.21016E-01 13344   0.772E+00    0.962E-01
DAV:   5    -0.654488840003E+03    0.61976E-02   -0.65170E-02 13152   0.350E+00    0.455E-01
DAV:   6    -0.654489614535E+03   -0.77453E-03   -0.20997E-02 13168   0.143E+00    0.392E-01
DAV:   7    -0.654489881807E+03   -0.26727E-03   -0.43041E-03 13192   0.565E-01    0.322E-01
DAV:   8    -0.654489908164E+03   -0.26357E-04   -0.23868E-03 11344   0.722E-01    0.173E-01
DAV:   9    -0.654489882327E+03    0.25837E-04   -0.17020E-03 12528   0.432E-01    0.844E-02
DAV:  10    -0.654489836694E+03    0.45633E-04   -0.42692E-04  9912   0.176E-01    0.439E-02
DAV:  11    -0.654489825781E+03    0.10913E-04   -0.11270E-04  8488   0.122E-01
   1 F= -.65448983E+03 E0= -.65448983E+03  d E =-.388166E-12
